# Local structure and the atoms' vibrations: MnAsTe4F, polymorph S7

The nominal charges in MnAsTe4F are Mn +4, As +5, Te -2 and F -1.

Local structure and the atoms' vibrations of polymorph S7: near contacts, from the learned potential's harmonic phonons
| Pair | Contacts in the primitive cell | Mean length (Å) | Static variance (Å²) | Thermal σ² at 20 K (Å²) | At 300 K | Range of lengths (Å) | Range of σ² at 300 K |
| --- | --- | --- | --- | --- | --- | --- | --- |
| F–F | 2 | 2.584 | 0.0000 | 0.0052 | 0.0094 | 2.584 to 2.584 | 0.0094 to 0.0094 |
| Mn–F | 6 | 2.125 | 0.0030 | 0.0040 | 0.0077 | 2.069 to 2.223 | 0.0054 to 0.0128 |
| As–F from 3.09 Å | 1 | 3.092 | 0.0000 | 0.0073 | 0.0239 | 3.092 to 3.092 | 0.0239 to 0.0239 |
| As–F from 3.62 Å | 2 | 3.622 | 0.0000 | 0.0073 | 0.0297 | 3.622 to 3.622 | 0.0297 to 0.0297 |
| Mn–Te from 2.80 Å | 5 | 2.903 | 0.0127 | 0.0034 | 0.0132 | 2.800 to 3.066 | 0.0076 to 0.0255 |
| Mn–Te from 3.59 Å | 2 | 3.588 | 0.0000 | 0.0052 | 0.0328 | 3.588 to 3.588 | 0.0328 to 0.0328 |
| Te–As | 6 | 2.661 | 0.0007 | 0.0020 | 0.0052 | 2.607 to 2.683 | 0.0039 to 0.0056 |
| Te–Te | 8 | 3.004 | 0.0022 | 0.0028 | 0.0141 | 2.949 to 3.056 | 0.0105 to 0.0172 |

The atoms' vibrations in S7, where β is the reduced partition function ratio for a nominal isotope one unit heavier than the element's mean mass
| Element | Kinetic energy at 300 K (meV) | Mean force constant (N/m) | 1000 ln β per mass unit at 300 K | At 600 K |
| --- | --- | --- | --- | --- |
| F | 44.52 | 91 | 11.11 | 2.88 |
| Mn | 41.12 | 105 | 1.62 | 0.41 |
| As | 40.63 | 111 | 0.94 | 0.24 |
| Te | 39.56 | 80 | 0.24 | 0.06 |

Limits and warnings
The motion is harmonic, so the peaks are symmetric. These values have no error bar of their own.
With the force constants interpolated between the supercell's own wave vectors, S7 has imaginary modes down to 0.20i THz, which are left out of any sum that meets them. At q = (0, 1/8, 3/8) in the conventional cell's reciprocal axes, interpolation gives 0.20i THz, and a supercell that holds that wave vector gives 0.39 THz. So that mode is an artefact of the interpolation.
The potential has no spins, so magnetic order, its heat capacity and its coupling to the lattice are left out.
In S7 48% of the rms force at 600 K isn't harmonic, so its values at that temperature and above are rough.
No separate long-range electric term is added to the phonons, so the splitting of longitudinal from transverse optical modes is missing at Γ and rough near it.
A shell ends at the widest gap in its distances that begins within 1.35 times the shortest. For loose contacts a small change of structure can move that end far, so their counts and means can't be compared between polymorphs. The F–F contacts stop at 2.584 Å, and the next is at 4.001 Å. The As–F contacts stop at 3.622 Å, and the next is at 4.961 Å.

Wall time and hardware
The phonons, the pair distributions and the neutron spectra together, in the learned potential, for S7 (14 atoms in the cell): 6 s on one H100 and 20 CPU cores, both shared with up to five other calculations.
